# Searches of neighbouring compositions: Ta3Al5Te12N2

DFT here is VASP in r²SCAN+rVV10. “The potential” is a learned interatomic potential.

TaAlTe3, as DFT relaxed it:
P21/m; a 6.733, b 3.897, c 10.466, α 90.0, β 91.6, γ 90.0
Ta 2e 0.827 0.250 0.508
Al 2e 0.586 0.750 0.123
Te 2e 0.424 0.250 0.628
Te 2e 0.087 0.250 0.308
Te 2e 0.236 0.750 0.997
Ta has 6 Te at 2.76–3.02 Å; Al has 4 Te at 2.61–2.66 Å.

The relaxation of TaAlTe3 on the coarser k-mesh, printed by the script:
step   energy/eV  volume/Å³  force/(eV/Å)  pressure/GPa  cycles
   1  -270.45541    268.498        0.2171         1.334      10
   2  -270.47284    273.903        0.2448         0.304      15
   3  -270.48089    274.399        0.0251             0       9
   4  -270.48064    274.483        0.0288         0.004      10
   5  -270.48119    274.508        0.0026        -0.008      12

VASP's OSZICAR for TaAlTe3, on the final 9×5×3 k-mesh:
       N       E                     dE             d eps       ncg     rms          rms(c)
DAV:   1    -0.270523303798E+03   -0.27052E+03   -0.27681E+00  4348   0.967E+00    0.491E+01
DAV:   2    -0.270486383034E+03    0.36921E-01   -0.27167E-01  5428   0.206E+00    0.302E+01
DAV:   3    -0.270495713764E+03   -0.93307E-02   -0.70817E-02  4996   0.136E+00    0.284E+00
DAV:   4    -0.270491059392E+03    0.46544E-02   -0.24182E-02  5112   0.576E-01    0.524E-01
DAV:   5    -0.270491034050E+03    0.25342E-04   -0.31102E-03  4628   0.216E-01    0.481E-01
DAV:   6    -0.270491069076E+03   -0.35026E-04   -0.10283E-03  5064   0.106E-01    0.218E-01
DAV:   7    -0.270491074302E+03   -0.52258E-05   -0.10361E-04  5008   0.406E-02    0.664E-02
DAV:   8    -0.270491074345E+03   -0.43107E-07   -0.17464E-05  4348   0.153E-02
   1 F= -.27049107E+03 E0= -.27048426E+03  d E =-.136382E-01

TaTeN, as DFT relaxed it:
R-3m; a 3.532, b 3.532, c 31.157, α 90.0, β 90.0, γ 120.0
Ta 6c 0.000 0.000 0.708
Te 6c 0.333 0.667 0.774
N 6c 0.667 0.333 0.973
Ta has 7 Te/N at 2.09–2.90 Å.

The relaxation of TaTeN on the coarser k-mesh, printed by the script:
step   energy/eV  volume/Å³  force/(eV/Å)  pressure/GPa  cycles
   1  -175.28595    109.472        0.2497         1.097       9
   2  -175.29717    111.663        0.2699         0.476      24
   3  -175.30522    112.138        0.0232         0.005      11
   4  -175.30545    112.232        0.0092         0.035      12

VASP's OSZICAR for TaTeN, on the final 11×11×3 k-mesh:
       N       E                     dE             d eps       ncg     rms          rms(c)
DAV:   1    -0.175348820024E+03   -0.17535E+03   -0.27319E+00 10503   0.157E+01    0.443E+01
DAV:   2    -0.175299516310E+03    0.49304E-01   -0.16044E-01 12003   0.385E+00    0.276E+01
DAV:   3    -0.175310837450E+03   -0.11321E-01   -0.71868E-02 11319   0.215E+00    0.118E+00
DAV:   4    -0.175295350050E+03    0.15487E-01   -0.13998E-02 10787   0.102E+00    0.598E-01
DAV:   5    -0.175296061761E+03   -0.71171E-03   -0.24304E-03  9050   0.297E-01    0.270E-01
DAV:   6    -0.175295912316E+03    0.14944E-03   -0.10072E-03  9616   0.196E-01    0.202E-01
DAV:   7    -0.175295900858E+03    0.11459E-04   -0.97810E-05  9116   0.665E-02    0.141E-02
DAV:   8    -0.175295901575E+03   -0.71762E-06   -0.60447E-06  9424   0.141E-02
   1 F= -.17529590E+03 E0= -.17529210E+03  d E =-.760083E-02

TaAlTe4, as DFT relaxed it:
C2/m; a 15.121, b 3.755, c 24.645, α 90.0, β 107.7, γ 90.0
Ta 4i 0.815 0.000 0.056
Ta 4i 0.046 0.500 0.825
Al 4i 0.131 0.000 0.314
Al 4i 0.193 0.000 0.555
Te 4i 0.831 0.000 0.564
Te 4i 0.678 0.500 0.055
Te 4i 0.771 0.000 0.328
Te 4i 0.993 0.500 0.296
Te 4i 0.057 0.500 0.556
Te 4i 0.961 0.500 0.067
Te 4i 0.601 0.500 0.197
Te 4i 0.821 0.000 0.175
Ta has 6 Te at 2.69–2.91 Å; Al has 6 Te at 2.75–2.89 Å; Te–Te contacts of 2.76 Å.

The relaxation of TaAlTe4 on the coarser k-mesh, printed by the script:
step   energy/eV  volume/Å³  force/(eV/Å)  pressure/GPa  cycles
   1  -642.45568    640.519        0.1583         1.373       5
   2  -642.51756    653.359        0.1954         0.669      19
   3  -642.49436    670.723        0.4056        -0.194      19
   4  -642.57031    666.458        0.0438        -0.085      14
   5  -642.57303    666.204        0.0214         0.007      14
   6   -642.4346    666.204        0.0912         0.039      59
   7  -642.41005    679.564        0.0917        -0.452      20
   8  -642.44001    665.737        0.0483         0.026      15
   9   -642.4404    666.805         0.043        -0.022      14
  10  -642.44128    666.514        0.0039         0.005      15

VASP's OSZICAR for TaAlTe4, on the final 9×5×2 k-mesh:
       N       E                     dE             d eps       ncg     rms          rms(c)
DAV:   1    -0.648400025446E+03   -0.64840E+03   -0.33837E+01 14160   0.145E+01    0.367E+01
DAV:   2    -0.735740355974E+03   -0.87340E+02   -0.45167E+02 16890   0.425E+01    0.518E+01
DAV:   3    -0.633884909595E+03    0.10186E+03   -0.39595E+02 16470   0.300E+01    0.313E+01
DAV:   4    -0.642966682823E+03   -0.90818E+01   -0.65670E+01 13485   0.126E+01    0.277E+01
DAV:   5    -0.645234664202E+03   -0.22680E+01   -0.10264E+01 13860   0.659E+00    0.119E+01
DAV:   6    -0.642380522126E+03    0.28541E+01   -0.56162E+00 13470   0.549E+00    0.883E+00
DAV:   7    -0.642680055571E+03   -0.29953E+00   -0.10786E+00 12795   0.205E+00    0.850E+00
DAV:   8    -0.642663289599E+03    0.16766E-01   -0.64979E-02 14235   0.581E-01    0.850E+00
DAV:   9    -0.642905259212E+03   -0.24197E+00   -0.62957E-01 12780   0.203E+00    0.117E+01
DAV:  10    -0.642851384704E+03    0.53875E-01   -0.27212E-01 13830   0.117E+00    0.118E+01
DAV:  11    -0.642722882630E+03    0.12850E+00   -0.11944E-01 13050   0.723E-01    0.995E+00
DAV:  12    -0.642705765093E+03    0.17118E-01   -0.12114E-02 13725   0.237E-01    0.966E+00
DAV:  13    -0.642654927678E+03    0.50837E-01   -0.12297E-02 13230   0.284E-01    0.884E+00
DAV:  14    -0.642571567162E+03    0.83361E-01   -0.48371E-02 12900   0.571E-01    0.740E+00
DAV:  15    -0.642563907062E+03    0.76601E-02   -0.96776E-03 14280   0.207E-01    0.683E+00
DAV:  16    -0.642560358602E+03    0.35485E-02   -0.43785E-04 13335   0.526E-02    0.674E+00
DAV:  17    -0.642564091077E+03   -0.37325E-02   -0.17313E-04 12315   0.318E-02    0.689E+00
DAV:  18    -0.642564053480E+03    0.37597E-04   -0.82060E-06  8355   0.703E-03    0.689E+00
DAV:  19    -0.642561903135E+03    0.21503E-02   -0.46889E-05 12465   0.166E-02    0.687E+00
DAV:  20    -0.642517507766E+03    0.44395E-01   -0.31780E-02 12405   0.452E-01    0.422E+00
DAV:  21    -0.642466124273E+03    0.51383E-01   -0.15866E-01 12885   0.101E+00    0.138E+00
DAV:  22    -0.642466337751E+03   -0.21348E-03   -0.22251E-02 14370   0.304E-01    0.927E-01
DAV:  23    -0.642466367514E+03   -0.29763E-04   -0.59392E-04 13905   0.531E-02    0.940E-01
DAV:  24    -0.642466239623E+03    0.12789E-03   -0.37692E-05 13440   0.149E-02    0.890E-01
DAV:  25    -0.642465525532E+03    0.71409E-03   -0.26095E-03 12420   0.122E-01    0.976E-01
DAV:  26    -0.642465846645E+03   -0.32111E-03   -0.17774E-03 13575   0.912E-02    0.115E+00
DAV:  27    -0.642466005327E+03   -0.15868E-03   -0.26111E-04 14040   0.332E-02    0.116E+00
DAV:  28    -0.642466025584E+03   -0.20257E-04   -0.82606E-06  8385   0.672E-03    0.116E+00
DAV:  29    -0.642466007582E+03    0.18002E-04   -0.28891E-06  7575   0.452E-03    0.114E+00
DAV:  30    -0.642465865157E+03    0.14242E-03   -0.54873E-04 12255   0.659E-02    0.118E+00
DAV:  31    -0.642465802128E+03    0.63029E-04   -0.70504E-05 13305   0.193E-02    0.112E+00
DAV:  32    -0.642465741774E+03    0.60354E-04   -0.19656E-05 11640   0.993E-03    0.994E-01
DAV:  33    -0.642465597929E+03    0.14384E-03   -0.11883E-04 12915   0.252E-02    0.746E-01
DAV:  34    -0.642465548962E+03    0.48967E-04   -0.70695E-05 13110   0.163E-02    0.588E-01
DAV:  35    -0.642465529729E+03    0.19233E-04   -0.12252E-05 10080   0.798E-03    0.489E-01
DAV:  36    -0.642465502503E+03    0.27226E-04   -0.31310E-05 12210   0.124E-02    0.346E-01
DAV:  37    -0.642465490550E+03    0.11953E-04   -0.36600E-05 12225   0.130E-02    0.208E-01
DAV:  38    -0.642465489505E+03    0.10447E-05   -0.66448E-06  7515   0.571E-03
   1 F= -.64246549E+03 E0= -.64244128E+03  d E =-.484144E-01

Ta3Te6N, as DFT relaxed it:
P1; a 6.812, b 9.746, c 16.570, α 90.4, β 96.0, γ 100.0
Ta 0.882 0.383 0.896
Ta 0.554 0.127 0.842
Ta 0.777 0.174 0.688
Ta 0.129 0.878 0.397
Ta 0.303 0.626 0.341
Ta 0.525 0.670 0.189
Ta 0.380 0.383 0.896
Ta 0.055 0.134 0.840
Ta 0.276 0.174 0.688
Ta 0.630 0.878 0.397
Ta 0.804 0.628 0.342
Ta 0.026 0.670 0.189
Te 0.652 0.558 0.807
Te 0.678 0.129 0.508
Te 0.373 0.745 0.501
Te 0.775 0.931 0.908
Te 0.475 0.949 0.702
Te 0.571 0.396 0.646
Te 0.400 0.052 0.307
Te 0.514 0.633 0.008
Te 0.125 0.253 0.001
Te 0.521 0.427 0.408
Te 0.223 0.446 0.200
Te 0.319 0.890 0.144
Te 0.154 0.561 0.810
Te 0.263 0.129 0.508
Te 0.874 0.749 0.503
Te 0.269 0.929 0.908
Te 0.974 0.950 0.700
Te 0.069 0.392 0.642
Te 0.902 0.057 0.311
Te 0.929 0.631 0.009
Te 0.624 0.249 0.000
Te 0.020 0.425 0.409
Te 0.724 0.447 0.203
Te 0.821 0.893 0.148
N 0.821 0.253 0.800
N 0.573 0.749 0.301
N 0.329 0.253 0.800
N 0.074 0.749 0.301
Ta has 6 Te/N at 1.98–3.01 Å; Te–Te contacts of 2.83–3.17 Å.

The relaxation of Ta3Te6N on the coarser k-mesh, printed by the script:
step    energy/eV  volume/Å³  force/(eV/Å)  pressure/GPa  cycles
   1  -1269.22173   1036.122        0.3268         1.582      15
   2  -1269.27458   1048.518         0.419         1.345      19
   3  -1269.43801   1078.714        0.1719         0.181      18
   4  -1269.44555   1081.277        0.2102        -0.133      16
   5   -1269.4784   1081.926         0.059        -0.022      13
   6  -1269.47838   1081.926        0.0577        -0.029      14
   7  -1269.45736   1099.609        0.1023         -0.42      15
   8  -1269.48012   1081.069        0.0361          0.06      16
   9  -1269.48135   1082.914         0.018         -0.01      14
  10  -1269.31595   1082.914        0.2188        -0.005      18
  11   -1269.3024   1064.976        0.2086         0.474      14
  12  -1269.33201   1077.922          0.03         0.037      15
  13  -1269.33114   1077.201        0.0618         0.016      13
  14  -1269.33275   1077.307        0.0164          0.01      13

VASP's OSZICAR for Ta3Te6N, on the final 5×4×2 k-mesh:
       N       E                     dE             d eps       ncg     rms          rms(c)
DAV:   1    -0.127154786078E+04   -0.12715E+04   -0.25206E+01 10680   0.134E+01    0.106E+02
DAV:   2    -0.127744611776E+04   -0.58983E+01   -0.95998E+01 12420   0.134E+01    0.680E+01
DAV:   3    -0.134742411790E+04   -0.69978E+02   -0.24395E+02 13980   0.348E+01    0.478E+01
DAV:   4    -0.127034090593E+04    0.77083E+02   -0.24471E+02 13200   0.297E+01    0.143E+01
DAV:   5    -0.126985679902E+04    0.48411E+00   -0.37911E+01 11760   0.114E+01    0.124E+01
DAV:   6    -0.127008910913E+04   -0.23231E+00   -0.62541E+00 12945   0.558E+00    0.115E+01
DAV:   7    -0.126980490075E+04    0.28421E+00   -0.53093E-01 13785   0.177E+00    0.668E+00
DAV:   8    -0.126956356551E+04    0.24134E+00   -0.32217E-01 12555   0.120E+00    0.390E+00
DAV:   9    -0.126941439913E+04    0.14917E+00   -0.35745E-01 12585   0.123E+00    0.228E+00
DAV:  10    -0.126937502285E+04    0.39376E-01   -0.22032E-01 12585   0.986E-01    0.111E+00
DAV:  11    -0.126937850755E+04   -0.34847E-02   -0.55916E-02 12795   0.475E-01    0.873E-01
DAV:  12    -0.126937855716E+04   -0.49609E-04   -0.54852E-03 14550   0.193E-01    0.738E-01
DAV:  13    -0.126937861320E+04   -0.56039E-04   -0.12561E-03 12735   0.800E-02    0.687E-01
DAV:  14    -0.126937924924E+04   -0.63604E-03   -0.18603E-03 11505   0.114E-01    0.240E-01
DAV:  15    -0.126937879118E+04    0.45806E-03   -0.19149E-03 12285   0.989E-02    0.187E-01
DAV:  16    -0.126937884344E+04   -0.52254E-04   -0.39718E-04 12015   0.431E-02    0.144E-01
DAV:  17    -0.126937884182E+04    0.16162E-05   -0.47954E-05  9480   0.176E-02
   1 F= -.12693788E+04 E0= -.12693328E+04  d E =-.921821E-01

Ta2AlTe4, as DFT relaxed it:
P21/c; a 6.462, b 8.111, c 14.886, α 90.0, β 107.9, γ 90.0
Ta 4e 0.852 0.536 0.251
Ta 4e 0.647 0.285 0.750
Al 4e 0.250 0.124 0.751
Te 4e 0.620 0.487 0.381
Te 4e 0.880 0.265 0.120
Te 4e 0.564 0.988 0.380
Te 4e 0.937 0.763 0.120
Ta has 6 Te at 2.81–2.98 Å; Al has 4 Te at 2.73 Å.

The relaxation of Ta2AlTe4 on the coarser k-mesh, printed by the script:
step   energy/eV  volume/Å³  force/(eV/Å)  pressure/GPa  cycles
   1  -849.04744    793.117        0.3319        -1.528      36
   2   -849.1376    780.653        0.3302        -1.371      14
   3  -849.22658    767.817        0.2792        -1.088      14
   4  -849.30267    753.652        0.1688        -0.575      14
   5  -849.33234    742.105         0.028         0.056      11
   6  -849.29276    742.105        0.1179         0.039      10
   7  -849.27394    754.831        0.1249         -0.35      15
   8  -849.29703    742.418        0.0117        -0.004      10

VASP's OSZICAR for Ta2AlTe4, on the final 5×4×3 k-mesh:
       N       E                     dE             d eps       ncg     rms          rms(c)
DAV:   1    -0.849404697957E+03   -0.84940E+03   -0.93342E+00  6904   0.115E+01    0.945E+01
DAV:   2    -0.849306337494E+03    0.98360E-01   -0.45415E-01  8356   0.180E+00    0.578E+01
DAV:   3    -0.849326761177E+03   -0.20424E-01   -0.17712E-01  7940   0.117E+00    0.488E+00
DAV:   4    -0.849324407275E+03    0.23539E-02   -0.19918E-02  8172   0.314E-01    0.914E-01
DAV:   5    -0.849324059584E+03    0.34769E-03   -0.37933E-03  8384   0.153E-01    0.702E-01
DAV:   6    -0.849324125044E+03   -0.65461E-04   -0.96066E-04  8864   0.103E-01    0.839E-02
DAV:   7    -0.849324079307E+03    0.45738E-04   -0.38517E-04  8496   0.769E-02    0.796E-02
DAV:   8    -0.849324066602E+03    0.12705E-04   -0.55515E-05  7600   0.282E-02    0.417E-02
DAV:   9    -0.849324075139E+03   -0.85375E-05   -0.13280E-05  4888   0.955E-03    0.164E-02
DAV:  10    -0.849324077375E+03   -0.22364E-05   -0.19580E-06  4208   0.418E-03
   1 F= -.84932408E+03 E0= -.84929702E+03  d E =-.541208E-01

TaTe2, as DFT relaxed it:
C2/m; a 14.897, b 3.668, c 9.488, α 90.0, β 111.5, γ 90.0
Ta 2a 0.000 0.000 0.000
Ta 4i 0.639 0.000 0.290
Te 4i 0.648 0.000 0.014
Te 4i 0.795 0.500 0.380
Te 4i 0.994 0.000 0.694
Ta has 6 Te at 2.67–2.91 Å.

The relaxation of TaTe2 on the coarser k-mesh, printed by the script:
step   energy/eV  volume/Å³  force/(eV/Å)  pressure/GPa  cycles
   1  -307.30289    256.304        0.1056        -1.785      11
   2    -307.338    251.174        0.0893        -1.564      12
   3  -307.38929    237.726        0.0807         0.531      13
   4  -307.39817    241.882        0.0255         0.007      12
   5  -307.39871    241.368        0.0093        -0.012      11
   6  -307.37772    241.368        0.1025        -0.023       9
   7   -307.3657     236.55        0.1025         0.676      12
   8  -307.38205    240.938        0.0286         0.044      14
   9  -307.38222    241.118         0.007         0.011      13

VASP's OSZICAR for TaTe2, on the final 9×5×4 k-mesh:
       N       E                     dE             d eps       ncg     rms          rms(c)
DAV:   1    -0.307491858407E+03   -0.30749E+03   -0.35210E+00 10280   0.119E+01    0.582E+01
DAV:   2    -0.307454414525E+03    0.37444E-01   -0.81229E-01 12244   0.355E+00    0.372E+01
DAV:   3    -0.308336344379E+03   -0.88193E+00   -0.36558E+00 12636   0.669E+00    0.609E+00
DAV:   4    -0.307291582227E+03    0.10448E+01   -0.17962E+00 12528   0.496E+00    0.871E-01
DAV:   5    -0.307391059410E+03   -0.99477E-01   -0.19719E-01 10648   0.158E+00    0.743E-01
DAV:   6    -0.307391094281E+03   -0.34870E-04   -0.12646E-02 12040   0.361E-01    0.549E-01
DAV:   7    -0.307390935519E+03    0.15876E-03   -0.99909E-04 11016   0.134E-01    0.317E-01
DAV:   8    -0.307390838419E+03    0.97099E-04   -0.44389E-04 11716   0.871E-02    0.172E-01
DAV:   9    -0.307390851748E+03   -0.13328E-04   -0.14480E-04 11852   0.476E-02    0.689E-02
DAV:  10    -0.307390843637E+03    0.81107E-05   -0.27325E-05 10264   0.209E-02    0.508E-02
DAV:  11    -0.307390844277E+03   -0.63933E-06   -0.41297E-06  5812   0.806E-03
   1 F= -.30739084E+03 E0= -.30738222E+03  d E =-.172386E-01

Al2Te3, as DFT relaxed it:
Cc; a 12.703, b 7.299, c 8.006, α 90.0, β 120.5, γ 90.0
Al 4a 0.582 0.595 0.504
Al 4a 0.743 0.066 0.495
Te 4a 0.719 0.582 0.889
Te 4a 0.880 0.103 0.881
Te 4a 0.534 0.085 0.857
Al has 4 Te at 2.55–2.68 Å.

The relaxation of Al2Te3 on the coarser k-mesh, printed by the script:
step   energy/eV  volume/Å³  force/(eV/Å)  pressure/GPa  cycles
   1  -183.30167    327.385        0.0438        -0.715      11
   2  -183.31506    320.879        0.0624         -0.25      10
   3  -183.31752    319.577        0.0196         0.073       9
   4  -183.31807    319.791        0.0048          0.02       9

VASP's OSZICAR for Al2Te3, on the final 4×4×4 k-mesh:
       N       E                     dE             d eps       ncg     rms          rms(c)
DAV:   1    -0.183397048567E+03   -0.18340E+03   -0.21679E+00  2016   0.663E+00    0.425E+00
DAV:   2    -0.183332919755E+03    0.64129E-01   -0.20797E-01  2160   0.213E+00    0.266E+00
DAV:   3    -0.183321951692E+03    0.10968E-01   -0.94828E-02  2280   0.120E+00    0.163E+00
DAV:   4    -0.183325741192E+03   -0.37895E-02   -0.25548E-02  2472   0.536E-01    0.675E-01
DAV:   5    -0.183325260639E+03    0.48055E-03   -0.10617E-03  2320   0.153E-01    0.338E-01
DAV:   6    -0.183325081457E+03    0.17918E-03   -0.11193E-03  2272   0.117E-01    0.994E-02
DAV:   7    -0.183325128278E+03   -0.46821E-04   -0.27200E-04  2448   0.548E-02    0.143E-01
DAV:   8    -0.183325119563E+03    0.87145E-05   -0.19390E-05  2240   0.212E-02    0.605E-02
DAV:   9    -0.183325110876E+03    0.86877E-05   -0.39135E-05  2232   0.221E-02    0.350E-02
DAV:  10    -0.183325110006E+03    0.86943E-06   -0.80598E-06  2048   0.122E-02
   1 F= -.18332511E+03 E0= -.18332511E+03  d E =-.118253E-12

Te, as DFT relaxed it:
P3221; a 4.485, b 4.485, c 5.950, α 90.0, β 90.0, γ 120.0
Te 3a 0.000 0.264 0.333
Te–Te contacts of 2.85 Å.

The relaxation of Te on the coarser k-mesh, printed by the script:
step  energy/eV  volume/Å³  force/(eV/Å)  pressure/GPa  cycles
   1  -75.72337    109.288        0.0133        -0.734       7
   2  -75.73331     107.11        0.0083         -0.49      10
   3    -75.739    102.363        0.0198         0.218       8
   4  -75.74038    103.578        0.0052         0.014       8
   5  -75.74047    103.642        0.0011        -0.037       9

VASP's OSZICAR for Te, on the final 9×9×6 k-mesh:
       N       E                     dE             d eps       ncg     rms          rms(c)
DAV:   1    -0.757406598542E+02   -0.75741E+02   -0.38273E-01  4704   0.217E+00    0.142E+00
DAV:   2    -0.757435969941E+02   -0.29371E-02   -0.20471E-02  5776   0.531E-01    0.125E+00
DAV:   3    -0.757440205688E+02   -0.42357E-03   -0.96557E-04  5152   0.126E-01    0.288E-01
DAV:   4    -0.757440785797E+02   -0.58011E-04   -0.11168E-04  5744   0.397E-02    0.986E-02
DAV:   5    -0.757440820462E+02   -0.34665E-05   -0.64684E-06  4960   0.872E-03    0.656E-02
DAV:   6    -0.757440842278E+02   -0.21816E-05   -0.17356E-06  5648   0.431E-03    0.796E-03
DAV:   7    -0.757440844170E+02   -0.18925E-06   -0.23239E-07  3888   0.173E-03
   1 F= -.75744084E+02 E0= -.75744064E+02  d E =-.406691E-04

TaN, as DFT relaxed it:
P-6m2; a 2.930, b 2.930, c 2.882, α 90.0, β 90.0, γ 120.0
Ta 1b 0.000 0.000 0.500
N 1c 0.333 0.667 0.000
Ta has 6 N at 2.22 Å.

The relaxation of TaN on the coarser k-mesh, printed by the script:
step  energy/eV  volume/Å³  force/(eV/Å)  pressure/GPa  cycles
   1  -62.53028     21.449             0        -0.202       7
   2   -62.5314     21.428             0        -0.035       8

VASP's OSZICAR for TaN, on the final 12×13×13 k-mesh:
       N       E                     dE             d eps       ncg     rms          rms(c)
DAV:   1    -0.625343484205E+02   -0.62534E+02   -0.80979E-01  7528   0.809E+00    0.336E+01
DAV:   2    -0.625315442528E+02    0.28042E-02   -0.12796E-02 11504   0.116E+00    0.219E+01
DAV:   3    -0.625318544341E+02   -0.31018E-03   -0.56697E-03  8704   0.663E-01    0.860E-01
DAV:   4    -0.625314831334E+02    0.37130E-03   -0.29769E-04 10160   0.226E-01    0.273E-01
DAV:   5    -0.625314522333E+02    0.30900E-04   -0.94913E-05  8448   0.828E-02    0.200E-01
DAV:   6    -0.625314533735E+02   -0.11401E-05   -0.19176E-06  9080   0.128E-02    0.621E-03
DAV:   7    -0.625314537737E+02   -0.40020E-06   -0.17822E-07  5616   0.341E-03
   1 F= -.62531454E+02 E0= -.62531357E+02  d E =-.194505E-03

The lowest states of the two searches for Ta3Al5Te13N2, in the potential:
group  atoms  Å³/atom  meV/atom
P1        46    29.41       0.0
P1        46    29.44       0.4
P1        46    29.69       0.4
P1        46    29.99       0.9
P1        46    29.70       2.5
P1        46    29.06       3.0
P1        23    30.53      14.5
P1        46    30.10      16.4
P1        23    30.23      16.6
P1        23    29.85      17.1
P1        23    29.81      18.2
P1        46    30.56      26.2

The lowest of them:
P1; a 7.597, b 14.396, c 14.628, α 117.6, β 91.1, γ 104.8
Ta 0.446 0.071 0.744
Ta 0.209 0.620 0.497
Ta 0.117 0.829 0.585
Ta 0.881 0.081 0.745
Ta 0.718 0.638 0.501
Ta 0.517 0.831 0.586
Al 0.345 0.396 0.451
Al 0.311 0.834 0.263
Al 0.259 0.327 0.885
Al 0.215 0.647 0.014
Al 0.110 0.867 0.130
Al 0.840 0.396 0.451
Al 0.825 0.816 0.232
Al 0.881 0.405 0.875
Al 0.747 0.668 0.011
Al 0.684 0.884 0.088
Te 0.921 0.219 0.164
Te 0.344 0.968 0.050
Te 0.155 0.041 0.609
Te 0.654 0.507 0.601
Te 0.883 0.491 0.335
Te 0.503 0.233 0.375
Te 0.539 0.310 0.785
Te 0.480 0.696 0.917
Te 0.134 0.470 0.040
Te 0.280 0.762 0.404
Te 0.135 0.979 0.339
Te 0.348 0.890 0.767
Te 0.211 0.152 0.901
Te 0.409 0.188 0.172
Te 0.854 0.007 0.013
Te 0.643 0.041 0.582
Te 0.150 0.496 0.599
Te 0.398 0.490 0.336
Te 0.003 0.234 0.354
Te 0.030 0.284 0.725
Te 0.941 0.589 0.864
Te 0.673 0.605 0.149
Te 0.791 0.793 0.441
Te 0.638 0.960 0.290
Te 0.844 0.880 0.729
Te 0.730 0.176 0.912
N 0.996 0.677 0.554
N 0.200 0.761 0.131
N 0.482 0.680 0.556
N 0.856 0.817 0.102
Ta has 6 Te/N at 1.96–3.08 Å; Al has 4 or 5 Te/N at 1.77–2.80 Å; Te–Te contacts of 2.72–2.76 Å.

The lowest states of the two searches for Ta3Al5Te11N2, in the potential:
group  atoms  Å³/atom  meV/atom
P1        42    27.17       0.0
P1        42    27.17       0.5
P1        42    27.24       2.5
P1        42    26.80       4.2
P1        42    27.17       5.4
Cm        42    26.77       6.3
P1        42    28.17      12.3
P1        42    28.11      12.8
P1        21    26.10      13.1
P1        42    26.38      17.2
P1        21    27.02      20.3
P1        42    27.67      21.4

The lowest of them:
P1; a 7.484, b 12.626, c 13.373, α 71.3, β 88.9, γ 73.0
Ta 0.827 0.103 0.882
Ta 0.439 0.171 0.048
Ta 0.597 0.438 0.246
Ta 0.230 0.110 0.883
Ta 0.020 0.171 0.047
Ta 0.092 0.440 0.252
Al 0.377 0.826 0.316
Al 0.387 0.382 0.444
Al 0.474 0.753 0.704
Al 0.208 0.658 0.463
Al 0.256 0.647 0.236
Al 0.636 0.931 0.194
Al 0.840 0.403 0.448
Al 0.927 0.756 0.702
Al 0.736 0.759 0.433
Al 0.724 0.659 0.236
Te 0.521 0.133 0.731
Te 0.705 0.235 0.430
Te 0.771 0.087 0.209
Te 0.666 0.305 0.922
Te 0.484 0.476 0.572
Te 0.381 0.348 0.144
Te 0.777 0.591 0.783
Te 0.492 0.664 0.089
Te 0.084 0.006 0.747
Te 0.432 0.868 0.499
Te 0.098 0.949 0.034
Te 0.958 0.244 0.710
Te 0.177 0.252 0.446
Te 0.274 0.059 0.230
Te 0.168 0.329 0.897
Te 0.945 0.547 0.524
Te 0.904 0.351 0.141
Te 0.635 0.886 0.767
Te 0.984 0.672 0.105
Te 0.219 0.707 0.824
Te 0.972 0.845 0.499
Te 0.590 0.965 0.994
N 0.327 0.482 0.301
N 0.252 0.724 0.327
N 0.800 0.495 0.303
N 0.641 0.784 0.293
Ta has 6 Te/N at 2.10–3.03 Å; Al has 4 Te/N at 1.77–2.84 Å; Te–Te contacts of 2.75–2.86 Å.

The lowest states of the two searches for Ta3Al5Te13N, in the potential:
group  atoms  Å³/atom  meV/atom
P1        44    28.09       0.0
P1        44    27.30       0.2
P1        44    27.31       0.7
P1        44    28.16       0.9
P1        44    28.38       1.3
P1        44    27.22       4.2
P1        44    27.68      13.8
Cm        22    27.60      15.2
P1        22    27.88      18.5
P1        22    27.51      18.8
Pm        44    27.71      19.9
Pm        44    27.61      20.0

The lowest of them:
P1; a 6.601, b 7.785, c 24.419, α 81.4, β 85.1, γ 89.4
Ta 0.847 0.228 0.860
Ta 0.052 0.066 0.134
Ta 0.448 0.468 0.862
Ta 0.679 0.873 0.130
Ta 0.869 0.796 0.860
Ta 0.469 0.039 0.863
Al 0.536 0.638 0.575
Al 0.082 0.960 0.424
Al 0.101 0.872 0.612
Al 0.672 0.727 0.389
Al 0.536 0.138 0.576
Al 0.082 0.457 0.424
Al 0.110 0.639 0.134
Al 0.102 0.372 0.613
Al 0.673 0.228 0.385
Al 0.687 0.327 0.110
Te 0.333 0.916 0.519
Te 0.846 0.682 0.482
Te 0.270 0.785 0.807
Te 0.390 0.985 0.211
Te 0.243 0.596 0.668
Te 0.847 0.998 0.332
Te 0.550 0.227 0.948
Te 0.046 0.480 0.917
Te 0.311 0.366 0.087
Te 0.772 0.545 0.787
Te 0.297 0.732 0.372
Te 0.716 0.861 0.629
Te 0.332 0.413 0.519
Te 0.843 0.183 0.479
Te 0.247 0.280 0.798
Te 0.409 0.634 0.208
Te 0.242 0.093 0.668
Te 0.847 0.507 0.332
Te 0.541 0.720 0.934
Te 0.825 0.637 0.058
Te 0.067 0.983 0.926
Te 0.320 0.903 0.063
Te 0.897 0.327 0.197
Te 0.767 0.041 0.775
Te 0.297 0.234 0.369
Te 0.716 0.362 0.630
N 0.789 0.104 0.100
N 0.941 0.830 0.161
Ta has 6 Te/N at 1.95–3.05 Å; Al has 4 or 6 Te/N at 1.90–2.97 Å; Te–Te contacts of 2.75 Å.

The lowest states of the two searches for Ta3Al2Te8N, in the potential:
group  atoms  Å³/atom  meV/atom
C2        56    26.76       0.0
C2        28    27.04       4.8
P1        56    26.72      10.6
P1        56    26.29      18.4
P1        56    26.75      25.8
P1        56    27.07      26.9
P1        56    28.26      34.7
P1        56    27.15      37.5
P1        56    27.24      37.6
P1        56    27.26      39.4
P1        56    27.39      42.7
P1        56    26.93      45.9

The lowest of them:
C2; a 17.394, b 14.958, c 13.798, α 90.0, β 123.4, γ 90.0
Ta 4c 0.610 0.450 0.258
Ta 4c 0.187 0.954 0.038
Ta 2a 0.000 0.889 0.000
Ta 4c 0.845 0.451 0.494
Ta 4c 0.422 0.950 0.272
Ta 4c 0.264 0.858 0.262
Ta 2b 0.500 0.853 0.500
Al 4c 0.747 0.907 0.245
Al 4c 0.344 0.128 0.002
Al 2a 0.000 0.401 0.000
Al 4c 0.668 0.622 0.504
Al 2b 0.000 0.911 0.500
Te 4c 0.617 0.228 0.121
Te 4c 0.627 0.789 0.122
Te 4c 0.945 0.321 0.657
Te 4c 0.294 0.103 0.154
Te 4c 0.054 0.843 0.849
Te 4c 0.722 0.600 0.357
Te 4c 0.708 0.524 0.857
Te 4c 0.527 0.523 0.374
Te 4c 0.377 0.708 0.371
Te 4c 0.874 0.799 0.379
Te 4c 0.706 0.323 0.418
Te 4c 0.527 0.567 0.920
Te 4c 0.313 0.824 0.099
Te 4c 0.972 0.595 0.582
Te 4c 0.480 0.017 0.127
Te 4c 0.804 0.520 0.654
N 4c 0.147 0.938 0.146
N 4c 0.381 0.939 0.381
Ta has 6 or 8 Te/N at 1.98–3.02 Å; Al has 4 Te at 2.53–2.71 Å; Te–Te contacts of 2.83–2.91 Å.

The lowest states of the two searches for Ta3Te6N, in the potential:
group  atoms  Å³/atom  meV/atom
P1        40    25.90       0.0
Cm        30    25.13       0.5
P1        40    25.18       3.0
P1        40    25.44       3.5
Cm        10    24.86       5.1
P1        40    25.09       5.8
P1        40    25.34      26.6
P-1       40    26.48      34.5
P-1       40    26.77      34.8
P1        40    25.28      36.9
P-1       40    25.88      40.6
Cm        10    24.77      41.8

The lowest of them:
P1; a 6.809, b 9.573, c 16.245, α 89.7, β 84.0, γ 79.8
Ta 0.883 0.617 0.102
Ta 0.554 0.871 0.158
Ta 0.777 0.829 0.313
Ta 0.131 0.118 0.602
Ta 0.304 0.369 0.659
Ta 0.525 0.329 0.813
Ta 0.380 0.617 0.102
Ta 0.055 0.867 0.160
Ta 0.275 0.829 0.313
Ta 0.631 0.118 0.602
Ta 0.804 0.369 0.659
Ta 0.025 0.329 0.813
Te 0.651 0.443 0.196
Te 0.680 0.869 0.493
Te 0.373 0.258 0.496
Te 0.773 0.073 0.090
Te 0.474 0.057 0.296
Te 0.573 0.600 0.354
Te 0.400 0.945 0.697
Te 0.512 0.368 0.993
Te 0.124 0.754 0.995
Te 0.520 0.574 0.591
Te 0.222 0.557 0.798
Te 0.320 0.104 0.858
Te 0.153 0.439 0.193
Te 0.262 0.869 0.493
Te 0.874 0.255 0.495
Te 0.269 0.077 0.090
Te 0.973 0.057 0.298
Te 0.071 0.603 0.357
Te 0.903 0.939 0.692
Te 0.930 0.369 0.992
Te 0.623 0.757 0.996
Te 0.020 0.577 0.589
Te 0.723 0.557 0.796
Te 0.823 0.099 0.853
N 0.823 0.746 0.200
N 0.574 0.247 0.700
N 0.327 0.746 0.200
N 0.074 0.247 0.700
Ta has 6 Te/N at 1.98–2.93 Å; Te–Te contacts of 2.84–3.04 Å.

The lowest states of the two searches for TaTeN, in the potential:
group    atoms  Å³/atom  meV/atom
R-3m         6    18.25       0.0
R-3m         6    18.25       0.0
P-3m1       12    18.25       0.5
Cm          12    18.26       0.5
R-3m         6    18.27       1.0
R-3m         6    18.27       1.0
Cm          12    18.35       1.9
P-3m1        6    19.17      12.3
P63/mmc     12    19.17      12.4
P4/nmm       6    17.45      19.7
P4/nmm       6    17.46      19.7
Cm          24    18.20      47.9

The lowest of them:
R-3m; a 3.531, b 3.531, c 30.409, α 90.0, β 90.0, γ 120.0
Ta 6c 0.000 0.000 0.709
Te 6c 0.333 0.667 0.776
N 6c 0.667 0.333 0.972
Ta has 7 Te/N at 2.09–2.88 Å.

The lowest states of the two searches for Al3Te3N, in the potential:
group  atoms  Å³/atom  meV/atom
P-6       14    26.96       0.0
Pc        28    27.16      71.0
C2        14    24.78      80.0
Cmc21     14    25.35      84.6
P1        28    27.11      85.5
P-1       28    28.49      86.0
P1        28    26.61      88.8
P-1       14    24.44      94.4
Cm         7    24.91      99.1
R3         7    26.34      99.9
Pna21     28    27.09     100.0
Pc        14    26.49     100.1

The lowest of them:
P-6; a 10.315, b 10.315, c 4.096, α 90.0, β 90.0, γ 120.0
Al 3k 0.549 0.415 0.500
Al 3j 0.200 0.076 0.000
Te 3k 0.688 0.712 0.500
Te 3j 0.003 0.631 0.000
N 1a 0.000 0.000 0.000
N 1f 0.667 0.333 0.500
Al has 4 Te/N at 1.79–2.65 Å.

The lowest states of the two searches for TaAlTe4, in the potential:
group  atoms  Å³/atom  meV/atom
C2/m      24    26.69       0.0
C2/m      24    26.69       0.0
Cm        18    28.68       0.5
P1        48    29.15       1.4
Cm        24    28.03       2.1
P1        24    28.45       3.1
Pm        24    28.11       4.7
Cm        24    26.89       4.8
P1        24    27.04       5.4
Cm        24    27.89       5.6
P1        24    26.96       7.5
Cm        24    26.66       8.8

The lowest of them:
C2/m; a 14.792, b 3.736, c 24.214, α 90.0, β 106.8, γ 90.0
Ta 4i 0.313 0.500 0.056
Ta 4i 0.554 0.000 0.826
Al 4i 0.630 0.500 0.312
Al 4i 0.693 0.500 0.556
Te 4i 0.331 0.500 0.564
Te 4i 0.173 0.000 0.055
Te 4i 0.271 0.500 0.327
Te 4i 0.490 0.000 0.297
Te 4i 0.553 0.000 0.556
Te 4i 0.462 0.000 0.067
Te 4i 0.597 0.500 0.196
Te 4i 0.312 0.500 0.176
Ta has 6 Te at 2.67–2.91 Å; Al has 6 Te at 2.73–2.88 Å; Te–Te contacts of 2.73 Å.

The lowest states of the two searches for TaAlTe3, in the potential:
group  atoms  Å³/atom  meV/atom
P21/m     10    26.85       0.0
P-1       30    26.93       0.7
P-1       20    27.16       1.9
P-1       20    27.16       2.1
Cm        20    27.72       7.9
P1        20    27.71      10.3
Cm        10    25.95      15.2
P1        30    26.10      16.1
P1        20    27.47      18.8
P1        20    25.51      20.9
Cm        30    26.49      24.2
Cm        20    26.82      28.5

The lowest of them:
P21/m; a 6.694, b 3.865, c 10.382, α 90.0, β 91.6, γ 90.0
Ta 2e 0.824 0.750 0.508
Al 2e 0.587 0.250 0.123
Te 2e 0.425 0.750 0.628
Te 2e 0.084 0.750 0.306
Te 2e 0.235 0.250 0.999
Ta has 6 Te at 2.76–2.98 Å; Al has 4 Te at 2.59–2.65 Å.
